# Phonons of S34 in DFT: Ba12Mg7Be2As6Cl24

Calculated with VASP (r²SCAN+rVV10) and phonopy.

## The displacements

| Run | Atom | Displacement (Å) | Energy above the undisplaced cell (meV) | Restoring force over displacement (eV/Å²) | Electronic steps |
| --- | --- | --- | --- | --- | --- |
| 1 | Be 1 | 0.0200 −0.0000 −0.0000 | 0.81 | 4.855 | 11 |
| 2 | Be 1 | 0.0096 0.0175 0.0000 | 1.34 | 6.936 | 11 |
| 3 | Be 1 | 0.0011 0.0007 0.0200 | 1.21 | 6.262 | 11 |
| 4 | Be 2 | 0.0200 −0.0000 −0.0000 | 1.33 | 7.219 | 11 |
| 5 | Be 2 | 0.0096 0.0175 0.0000 | 0.67 | 3.976 | 11 |
| 6 | Be 2 | 0.0011 0.0007 0.0200 | 1.60 | 7.873 | 11 |
| 7 | Mg 3 | 0.0200 −0.0000 −0.0000 | 0.57 | 2.953 | 11 |
| 8 | Mg 3 | 0.0096 0.0175 0.0000 | 0.68 | 3.480 | 11 |
| 9 | Mg 3 | 0.0011 0.0007 0.0200 | 0.48 | 2.892 | 11 |
| 10 | Mg 4 | 0.0200 −0.0000 −0.0000 | 0.81 | 4.383 | 11 |
| 11 | Mg 4 | 0.0096 0.0175 0.0000 | 0.75 | 4.137 | 11 |
| 12 | Mg 4 | 0.0011 0.0007 0.0200 | 0.97 | 4.990 | 11 |
| 13 | Mg 5 | 0.0200 −0.0000 −0.0000 | 0.74 | 3.860 | 11 |
| 14 | Mg 5 | 0.0096 0.0175 0.0000 | 1.02 | 5.033 | 11 |
| 15 | Mg 5 | 0.0011 0.0007 0.0200 | 0.88 | 5.162 | 11 |
| 16 | Mg 6 | 0.0200 −0.0000 −0.0000 | 0.92 | 4.500 | 11 |
| 17 | Mg 6 | 0.0096 0.0175 0.0000 | 1.16 | 6.101 | 11 |
| 18 | Mg 6 | 0.0011 0.0007 0.0200 | 0.51 | 2.632 | 11 |
| 19 | Mg 7 | 0.0200 −0.0000 −0.0000 | 0.64 | 3.115 | 11 |
| 20 | Mg 7 | 0.0096 0.0175 0.0000 | 0.62 | 3.212 | 11 |
| 21 | Mg 7 | 0.0011 0.0007 0.0200 | 1.31 | 6.658 | 11 |
| 22 | Mg 8 | 0.0200 −0.0000 −0.0000 | 0.92 | 3.398 | 11 |
| 23 | Mg 8 | 0.0096 0.0175 0.0000 | 0.99 | 3.725 | 11 |
| 24 | Mg 8 | 0.0011 0.0007 0.0200 | 1.40 | 6.975 | 11 |
| 25 | Mg 9 | 0.0200 −0.0000 −0.0000 | 1.09 | 4.959 | 11 |
| 26 | Mg 9 | 0.0096 0.0175 0.0000 | 1.32 | 7.490 | 11 |
| 27 | Mg 9 | 0.0011 0.0007 0.0200 | 1.31 | 6.761 | 11 |
| 28 | Cl 10 | 0.0200 −0.0000 −0.0000 | 1.00 | 4.988 | 11 |
| 29 | Cl 10 | 0.0096 0.0175 0.0000 | 0.91 | 4.645 | 11 |
| 30 | Cl 10 | 0.0011 0.0007 0.0200 | 0.79 | 4.005 | 11 |
| 31 | Cl 11 | 0.0200 −0.0000 −0.0000 | 0.77 | 4.036 | 11 |
| 32 | Cl 11 | 0.0096 0.0175 0.0000 | 0.73 | 3.813 | 11 |
| 33 | Cl 11 | 0.0011 0.0007 0.0200 | 0.89 | 4.362 | 11 |
| 34 | Cl 12 | 0.0200 −0.0000 −0.0000 | 0.46 | 2.213 | 11 |
| 35 | Cl 12 | 0.0096 0.0175 0.0000 | 0.49 | 2.276 | 11 |
| 36 | Cl 12 | 0.0011 0.0007 0.0200 | 0.43 | 2.246 | 11 |
| 37 | Cl 13 | 0.0200 −0.0000 −0.0000 | 0.47 | 2.411 | 11 |
| 38 | Cl 13 | 0.0096 0.0175 0.0000 | 0.44 | 2.206 | 11 |
| 39 | Cl 13 | 0.0011 0.0007 0.0200 | 0.39 | 1.960 | 11 |
| 40 | Cl 14 | 0.0200 −0.0000 −0.0000 | 0.73 | 3.902 | 11 |
| 41 | Cl 14 | 0.0096 0.0175 0.0000 | 0.68 | 3.607 | 11 |
| 42 | Cl 14 | 0.0011 0.0007 0.0200 | 0.91 | 4.720 | 11 |
| 43 | Cl 15 | 0.0200 −0.0000 −0.0000 | 0.49 | 2.442 | 11 |
| 44 | Cl 15 | 0.0096 0.0175 0.0000 | 0.37 | 1.911 | 11 |
| 45 | Cl 15 | 0.0011 0.0007 0.0200 | 0.48 | 2.466 | 11 |
| 46 | Cl 16 | 0.0200 −0.0000 −0.0000 | 0.77 | 3.926 | 11 |
| 47 | Cl 16 | 0.0096 0.0175 0.0000 | 0.81 | 3.997 | 11 |
| 48 | Cl 16 | 0.0011 0.0007 0.0200 | 0.97 | 4.917 | 11 |
| 49 | Cl 17 | 0.0200 −0.0000 −0.0000 | 0.81 | 4.195 | 11 |
| 50 | Cl 17 | 0.0096 0.0175 0.0000 | 0.73 | 3.833 | 11 |
| 51 | Cl 17 | 0.0011 0.0007 0.0200 | 1.03 | 5.113 | 11 |
| 52 | Cl 18 | 0.0200 −0.0000 −0.0000 | 0.57 | 2.785 | 11 |
| 53 | Cl 18 | 0.0096 0.0175 0.0000 | 0.55 | 2.616 | 11 |
| 54 | Cl 18 | 0.0011 0.0007 0.0200 | 0.27 | 1.307 | 11 |
| 55 | Cl 19 | 0.0200 −0.0000 −0.0000 | 0.61 | 2.924 | 11 |
| 56 | Cl 19 | 0.0096 0.0175 0.0000 | 0.51 | 2.511 | 11 |
| 57 | Cl 19 | 0.0011 0.0007 0.0200 | 0.28 | 1.391 | 11 |
| 58 | Cl 20 | 0.0200 −0.0000 −0.0000 | 0.53 | 2.587 | 11 |
| 59 | Cl 20 | 0.0096 0.0175 0.0000 | 0.49 | 2.378 | 11 |
| 60 | Cl 20 | 0.0011 0.0007 0.0200 | 0.86 | 4.509 | 11 |
| 61 | Cl 21 | 0.0200 −0.0000 −0.0000 | 0.52 | 2.694 | 11 |
| 62 | Cl 21 | 0.0096 0.0175 0.0000 | 0.44 | 2.299 | 11 |
| 63 | Cl 21 | 0.0011 0.0007 0.0200 | 0.41 | 2.120 | 11 |
| 64 | Cl 22 | 0.0200 −0.0000 −0.0000 | 0.60 | 2.938 | 11 |
| 65 | Cl 22 | 0.0096 0.0175 0.0000 | 0.57 | 2.989 | 11 |
| 66 | Cl 22 | 0.0011 0.0007 0.0200 | 0.62 | 3.149 | 11 |
| 67 | Cl 23 | 0.0200 −0.0000 −0.0000 | 0.91 | 4.509 | 11 |
| 68 | Cl 23 | 0.0096 0.0175 0.0000 | 0.65 | 2.991 | 11 |
| 69 | Cl 23 | 0.0011 0.0007 0.0200 | 0.80 | 4.227 | 11 |
| 70 | Cl 24 | 0.0200 −0.0000 −0.0000 | 0.49 | 2.350 | 11 |
| 71 | Cl 24 | 0.0096 0.0175 0.0000 | 0.40 | 1.904 | 11 |
| 72 | Cl 24 | 0.0011 0.0007 0.0200 | 0.37 | 1.945 | 11 |
| 73 | Cl 25 | 0.0200 −0.0000 −0.0000 | 0.76 | 3.872 | 11 |
| 74 | Cl 25 | 0.0096 0.0175 0.0000 | 0.56 | 2.926 | 11 |
| 75 | Cl 25 | 0.0011 0.0007 0.0200 | 0.53 | 2.750 | 11 |
| 76 | Cl 26 | 0.0200 −0.0000 −0.0000 | 0.92 | 4.599 | 11 |
| 77 | Cl 26 | 0.0096 0.0175 0.0000 | 0.75 | 3.788 | 11 |
| 78 | Cl 26 | 0.0011 0.0007 0.0200 | 0.72 | 4.035 | 11 |
| 79 | Cl 27 | 0.0200 −0.0000 −0.0000 | 0.75 | 3.733 | 11 |
| 80 | Cl 27 | 0.0096 0.0175 0.0000 | 0.76 | 3.756 | 11 |
| 81 | Cl 27 | 0.0011 0.0007 0.0200 | 0.90 | 4.498 | 11 |
| 82 | Cl 28 | 0.0200 −0.0000 −0.0000 | 0.58 | 2.854 | 11 |
| 83 | Cl 28 | 0.0096 0.0175 0.0000 | 0.42 | 1.927 | 11 |
| 84 | Cl 28 | 0.0011 0.0007 0.0200 | 0.42 | 2.064 | 11 |
| 85 | Cl 29 | 0.0200 −0.0000 −0.0000 | 0.65 | 2.972 | 11 |
| 86 | Cl 29 | 0.0096 0.0175 0.0000 | 0.25 | 1.207 | 11 |
| 87 | Cl 29 | 0.0011 0.0007 0.0200 | 1.12 | 5.219 | 11 |
| 88 | Cl 30 | 0.0200 −0.0000 −0.0000 | 0.52 | 2.919 | 11 |
| 89 | Cl 30 | 0.0096 0.0175 0.0000 | 0.50 | 2.845 | 11 |
| 90 | Cl 30 | 0.0011 0.0007 0.0200 | 0.85 | 4.276 | 11 |
| 91 | Cl 31 | 0.0200 −0.0000 −0.0000 | 0.79 | 4.137 | 11 |
| 92 | Cl 31 | 0.0096 0.0175 0.0000 | 0.79 | 4.116 | 11 |
| 93 | Cl 31 | 0.0011 0.0007 0.0200 | 0.93 | 4.781 | 11 |
| 94 | Cl 32 | 0.0200 −0.0000 −0.0000 | 1.01 | 5.067 | 11 |
| 95 | Cl 32 | 0.0096 0.0175 0.0000 | 0.90 | 4.631 | 11 |
| 96 | Cl 32 | 0.0011 0.0007 0.0200 | 0.78 | 3.921 | 11 |
| 97 | Cl 33 | 0.0200 −0.0000 −0.0000 | 0.70 | 3.542 | 11 |
| 98 | Cl 33 | 0.0096 0.0175 0.0000 | 0.81 | 4.113 | 11 |
| 99 | Cl 33 | 0.0011 0.0007 0.0200 | 0.71 | 2.996 | 11 |
| 100 | As 34 | 0.0200 −0.0000 −0.0000 | 1.08 | 6.000 | 11 |
| 101 | As 34 | 0.0096 0.0175 0.0000 | 1.61 | 6.300 | 11 |
| 102 | As 34 | 0.0011 0.0007 0.0200 | 1.04 | 5.842 | 11 |
| 103 | As 35 | 0.0200 −0.0000 −0.0000 | 1.08 | 5.703 | 11 |
| 104 | As 35 | 0.0096 0.0175 0.0000 | 1.29 | 6.710 | 11 |
| 105 | As 35 | 0.0011 0.0007 0.0200 | 1.74 | 7.551 | 11 |
| 106 | As 36 | 0.0200 −0.0000 −0.0000 | 1.20 | 6.683 | 11 |
| 107 | As 36 | 0.0096 0.0175 0.0000 | 1.23 | 6.722 | 11 |
| 108 | As 36 | 0.0011 0.0007 0.0200 | 1.67 | 8.012 | 11 |
| 109 | As 37 | 0.0200 −0.0000 −0.0000 | 1.28 | 5.210 | 11 |
| 110 | As 37 | 0.0096 0.0175 0.0000 | 1.04 | 5.791 | 11 |
| 111 | As 37 | 0.0011 0.0007 0.0200 | 1.80 | 8.571 | 11 |
| 112 | As 38 | 0.0200 −0.0000 −0.0000 | 1.16 | 5.619 | 11 |
| 113 | As 38 | 0.0096 0.0175 0.0000 | 1.13 | 5.278 | 11 |
| 114 | As 38 | 0.0011 0.0007 0.0200 | 1.70 | 7.904 | 11 |
| 115 | As 39 | 0.0200 −0.0000 −0.0000 | 1.42 | 7.209 | 11 |
| 116 | As 39 | 0.0096 0.0175 0.0000 | 1.37 | 6.444 | 11 |
| 117 | As 39 | 0.0011 0.0007 0.0200 | 1.54 | 7.350 | 11 |
| 118 | Ba 40 | 0.0200 −0.0000 −0.0000 | 1.12 | 5.544 | 11 |
| 119 | Ba 40 | 0.0096 0.0175 0.0000 | 0.92 | 4.541 | 11 |
| 120 | Ba 40 | 0.0011 0.0007 0.0200 | 0.82 | 4.068 | 11 |
| 121 | Ba 41 | 0.0200 −0.0000 −0.0000 | 0.71 | 3.507 | 11 |
| 122 | Ba 41 | 0.0096 0.0175 0.0000 | 0.72 | 3.104 | 11 |
| 123 | Ba 41 | 0.0011 0.0007 0.0200 | 1.23 | 5.876 | 11 |
| 124 | Ba 42 | 0.0200 −0.0000 −0.0000 | 0.85 | 3.630 | 11 |
| 125 | Ba 42 | 0.0096 0.0175 0.0000 | 0.72 | 3.631 | 11 |
| 126 | Ba 42 | 0.0011 0.0007 0.0200 | 1.13 | 5.797 | 11 |
| 127 | Ba 43 | 0.0200 −0.0000 −0.0000 | 0.90 | 4.371 | 11 |
| 128 | Ba 43 | 0.0096 0.0175 0.0000 | 0.92 | 4.366 | 11 |
| 129 | Ba 43 | 0.0011 0.0007 0.0200 | 0.89 | 4.751 | 11 |
| 130 | Ba 44 | 0.0200 −0.0000 −0.0000 | 1.03 | 5.298 | 11 |
| 131 | Ba 44 | 0.0096 0.0175 0.0000 | 0.98 | 4.908 | 11 |
| 132 | Ba 44 | 0.0011 0.0007 0.0200 | 0.72 | 3.467 | 11 |
| 133 | Ba 45 | 0.0200 −0.0000 −0.0000 | 0.85 | 4.136 | 11 |
| 134 | Ba 45 | 0.0096 0.0175 0.0000 | 0.85 | 4.328 | 11 |
| 135 | Ba 45 | 0.0011 0.0007 0.0200 | 0.98 | 4.810 | 11 |
| 136 | Ba 46 | 0.0200 −0.0000 −0.0000 | 1.10 | 5.470 | 11 |
| 137 | Ba 46 | 0.0096 0.0175 0.0000 | 1.02 | 5.076 | 11 |
| 138 | Ba 46 | 0.0011 0.0007 0.0200 | 0.90 | 4.453 | 11 |
| 139 | Ba 47 | 0.0200 −0.0000 −0.0000 | 1.04 | 5.391 | 11 |
| 140 | Ba 47 | 0.0096 0.0175 0.0000 | 0.95 | 4.917 | 11 |
| 141 | Ba 47 | 0.0011 0.0007 0.0200 | 0.66 | 3.348 | 11 |
| 142 | Ba 48 | 0.0200 −0.0000 −0.0000 | 1.09 | 5.401 | 11 |
| 143 | Ba 48 | 0.0096 0.0175 0.0000 | 1.03 | 5.126 | 11 |
| 144 | Ba 48 | 0.0011 0.0007 0.0200 | 0.83 | 4.150 | 11 |
| 145 | Ba 49 | 0.0200 −0.0000 −0.0000 | 0.99 | 4.828 | 11 |
| 146 | Ba 49 | 0.0096 0.0175 0.0000 | 0.94 | 4.573 | 11 |
| 147 | Ba 49 | 0.0011 0.0007 0.0200 | 1.02 | 5.154 | 11 |
| 148 | Ba 50 | 0.0200 −0.0000 −0.0000 | 1.00 | 4.864 | 11 |
| 149 | Ba 50 | 0.0096 0.0175 0.0000 | 0.98 | 4.781 | 11 |
| 150 | Ba 50 | 0.0011 0.0007 0.0200 | 1.00 | 5.049 | 11 |
| 151 | Ba 51 | 0.0200 −0.0000 −0.0000 | 0.95 | 4.864 | 11 |
| 152 | Ba 51 | 0.0096 0.0175 0.0000 | 0.91 | 4.400 | 11 |
| 153 | Ba 51 | 0.0011 0.0007 0.0200 | 1.28 | 6.209 | 11 |
| 154 | Be 1 | −0.0200 0.0000 0.0000 | 1.13 | 4.876 | 11 |
| 155 | Be 1 | −0.0096 −0.0175 −0.0000 | 1.41 | 6.854 | 11 |
| 156 | Be 1 | −0.0011 −0.0007 −0.0200 | 1.35 | 6.547 | 11 |
| 157 | Be 2 | −0.0200 0.0000 0.0000 | 1.53 | 7.068 | 11 |
| 158 | Be 2 | −0.0096 −0.0175 −0.0000 | 0.93 | 4.018 | 11 |
| 159 | Be 2 | −0.0011 −0.0007 −0.0200 | 1.49 | 7.592 | 11 |
| 160 | Mg 3 | −0.0200 0.0000 0.0000 | 0.61 | 2.932 | 11 |
| 161 | Mg 3 | −0.0096 −0.0175 −0.0000 | 0.70 | 3.427 | 11 |
| 162 | Mg 3 | −0.0011 −0.0007 −0.0200 | 0.67 | 2.849 | 11 |
| 163 | Mg 4 | −0.0200 0.0000 0.0000 | 0.94 | 4.381 | 11 |
| 164 | Mg 4 | −0.0096 −0.0175 −0.0000 | 0.88 | 4.007 | 11 |
| 165 | Mg 4 | −0.0011 −0.0007 −0.0200 | 1.04 | 5.058 | 11 |
| 166 | Mg 5 | −0.0200 0.0000 0.0000 | 0.80 | 3.819 | 11 |
| 167 | Mg 5 | −0.0096 −0.0175 −0.0000 | 1.00 | 5.041 | 11 |
| 168 | Mg 5 | −0.0011 −0.0007 −0.0200 | 1.13 | 4.929 | 11 |
| 169 | Mg 6 | −0.0200 0.0000 0.0000 | 0.88 | 4.471 | 11 |
| 170 | Mg 6 | −0.0096 −0.0175 −0.0000 | 1.27 | 6.016 | 11 |
| 171 | Mg 6 | −0.0011 −0.0007 −0.0200 | 0.54 | 2.620 | 11 |
| 172 | Mg 7 | −0.0200 0.0000 0.0000 | 0.58 | 3.010 | 11 |
| 173 | Mg 7 | −0.0096 −0.0175 −0.0000 | 0.65 | 3.116 | 11 |
| 174 | Mg 7 | −0.0011 −0.0007 −0.0200 | 1.35 | 6.658 | 11 |
| 175 | Mg 8 | −0.0200 0.0000 0.0000 | 0.42 | 3.310 | 11 |
| 176 | Mg 8 | −0.0096 −0.0175 −0.0000 | 0.48 | 3.626 | 11 |
| 177 | Mg 8 | −0.0011 −0.0007 −0.0200 | 1.38 | 6.897 | 11 |
| 178 | Mg 9 | −0.0200 0.0000 0.0000 | 0.92 | 5.090 | 11 |
| 179 | Mg 9 | −0.0096 −0.0175 −0.0000 | 1.66 | 7.422 | 11 |
| 180 | Mg 9 | −0.0011 −0.0007 −0.0200 | 1.36 | 6.554 | 11 |
| 181 | Cl 10 | −0.0200 0.0000 0.0000 | 0.97 | 4.884 | 11 |
| 182 | Cl 10 | −0.0096 −0.0175 −0.0000 | 0.92 | 4.541 | 11 |
| 183 | Cl 10 | −0.0011 −0.0007 −0.0200 | 0.82 | 4.044 | 11 |
| 184 | Cl 11 | −0.0200 0.0000 0.0000 | 0.83 | 3.981 | 11 |
| 185 | Cl 11 | −0.0096 −0.0175 −0.0000 | 0.78 | 3.757 | 11 |
| 186 | Cl 11 | −0.0011 −0.0007 −0.0200 | 0.87 | 4.446 | 11 |
| 187 | Cl 12 | −0.0200 0.0000 0.0000 | 0.44 | 2.281 | 11 |
| 188 | Cl 12 | −0.0096 −0.0175 −0.0000 | 0.43 | 2.302 | 11 |
| 189 | Cl 12 | −0.0011 −0.0007 −0.0200 | 0.45 | 2.203 | 11 |
| 190 | Cl 13 | −0.0200 0.0000 0.0000 | 0.50 | 2.422 | 11 |
| 191 | Cl 13 | −0.0096 −0.0175 −0.0000 | 0.46 | 2.239 | 11 |
| 192 | Cl 13 | −0.0011 −0.0007 −0.0200 | 0.40 | 1.987 | 11 |
| 193 | Cl 14 | −0.0200 0.0000 0.0000 | 0.82 | 3.839 | 11 |
| 194 | Cl 14 | −0.0096 −0.0175 −0.0000 | 0.76 | 3.548 | 11 |
| 195 | Cl 14 | −0.0011 −0.0007 −0.0200 | 0.95 | 4.622 | 11 |
| 196 | Cl 15 | −0.0200 0.0000 0.0000 | 0.50 | 2.489 | 11 |
| 197 | Cl 15 | −0.0096 −0.0175 −0.0000 | 0.41 | 1.982 | 11 |
| 198 | Cl 15 | −0.0011 −0.0007 −0.0200 | 0.50 | 2.410 | 11 |
| 199 | Cl 16 | −0.0200 0.0000 0.0000 | 0.79 | 3.868 | 11 |
| 200 | Cl 16 | −0.0096 −0.0175 −0.0000 | 0.78 | 3.938 | 11 |
| 201 | Cl 16 | −0.0011 −0.0007 −0.0200 | 0.98 | 4.865 | 11 |
| 202 | Cl 17 | −0.0200 0.0000 0.0000 | 0.85 | 4.120 | 11 |
| 203 | Cl 17 | −0.0096 −0.0175 −0.0000 | 0.79 | 3.758 | 11 |
| 204 | Cl 17 | −0.0011 −0.0007 −0.0200 | 1.00 | 5.046 | 11 |
| 205 | Cl 18 | −0.0200 0.0000 0.0000 | 0.55 | 2.846 | 11 |
| 206 | Cl 18 | −0.0096 −0.0175 −0.0000 | 0.50 | 2.664 | 11 |
| 207 | Cl 18 | −0.0011 −0.0007 −0.0200 | 0.25 | 1.329 | 11 |
| 208 | Cl 19 | −0.0200 0.0000 0.0000 | 0.58 | 2.976 | 11 |
| 209 | Cl 19 | −0.0096 −0.0175 −0.0000 | 0.51 | 2.577 | 11 |
| 210 | Cl 19 | −0.0011 −0.0007 −0.0200 | 0.27 | 1.397 | 11 |
| 211 | Cl 20 | −0.0200 0.0000 0.0000 | 0.50 | 2.570 | 11 |
| 212 | Cl 20 | −0.0096 −0.0175 −0.0000 | 0.46 | 2.378 | 11 |
| 213 | Cl 20 | −0.0011 −0.0007 −0.0200 | 0.89 | 4.280 | 11 |
| 214 | Cl 21 | −0.0200 0.0000 0.0000 | 0.57 | 2.736 | 11 |
| 215 | Cl 21 | −0.0096 −0.0175 −0.0000 | 0.49 | 2.339 | 11 |
| 216 | Cl 21 | −0.0011 −0.0007 −0.0200 | 0.45 | 2.151 | 11 |
| 217 | Cl 22 | −0.0200 0.0000 0.0000 | 0.59 | 3.006 | 11 |
| 218 | Cl 22 | −0.0096 −0.0175 −0.0000 | 0.63 | 3.046 | 11 |
| 219 | Cl 22 | −0.0011 −0.0007 −0.0200 | 0.66 | 3.279 | 11 |
| 220 | Cl 23 | −0.0200 0.0000 0.0000 | 0.89 | 4.522 | 11 |
| 221 | Cl 23 | −0.0096 −0.0175 −0.0000 | 0.55 | 3.037 | 11 |
| 222 | Cl 23 | −0.0011 −0.0007 −0.0200 | 0.91 | 4.335 | 11 |
| 223 | Cl 24 | −0.0200 0.0000 0.0000 | 0.46 | 2.393 | 11 |
| 224 | Cl 24 | −0.0096 −0.0175 −0.0000 | 0.36 | 1.923 | 11 |
| 225 | Cl 24 | −0.0011 −0.0007 −0.0200 | 0.42 | 1.975 | 11 |
| 226 | Cl 25 | −0.0200 0.0000 0.0000 | 0.76 | 3.720 | 11 |
| 227 | Cl 25 | −0.0096 −0.0175 −0.0000 | 0.59 | 2.857 | 11 |
| 228 | Cl 25 | −0.0011 −0.0007 −0.0200 | 0.58 | 2.836 | 11 |
| 229 | Cl 26 | −0.0200 0.0000 0.0000 | 0.93 | 4.659 | 11 |
| 230 | Cl 26 | −0.0096 −0.0175 −0.0000 | 0.74 | 3.681 | 11 |
| 231 | Cl 26 | −0.0011 −0.0007 −0.0200 | 0.89 | 4.040 | 11 |
| 232 | Cl 27 | −0.0200 0.0000 0.0000 | 0.73 | 3.649 | 11 |
| 233 | Cl 27 | −0.0096 −0.0175 −0.0000 | 0.73 | 3.686 | 11 |
| 234 | Cl 27 | −0.0011 −0.0007 −0.0200 | 0.88 | 4.395 | 11 |
| 235 | Cl 28 | −0.0200 0.0000 0.0000 | 0.57 | 2.908 | 11 |
| 236 | Cl 28 | −0.0096 −0.0175 −0.0000 | 0.35 | 1.953 | 11 |
| 237 | Cl 28 | −0.0011 −0.0007 −0.0200 | 0.41 | 2.073 | 11 |
| 238 | Cl 29 | −0.0200 0.0000 0.0000 | 0.55 | 3.045 | 11 |
| 239 | Cl 29 | −0.0096 −0.0175 −0.0000 | 0.25 | 1.241 | 11 |
| 240 | Cl 29 | −0.0011 −0.0007 −0.0200 | 1.02 | 5.479 | 11 |
| 241 | Cl 30 | −0.0200 0.0000 0.0000 | 0.65 | 2.919 | 11 |
| 242 | Cl 30 | −0.0096 −0.0175 −0.0000 | 0.64 | 2.838 | 11 |
| 243 | Cl 30 | −0.0011 −0.0007 −0.0200 | 0.82 | 4.093 | 11 |
| 244 | Cl 31 | −0.0200 0.0000 0.0000 | 0.86 | 4.088 | 11 |
| 245 | Cl 31 | −0.0096 −0.0175 −0.0000 | 0.84 | 4.048 | 11 |
| 246 | Cl 31 | −0.0011 −0.0007 −0.0200 | 1.00 | 4.900 | 11 |
| 247 | Cl 32 | −0.0200 0.0000 0.0000 | 1.00 | 4.958 | 11 |
| 248 | Cl 32 | −0.0096 −0.0175 −0.0000 | 0.93 | 4.543 | 11 |
| 249 | Cl 32 | −0.0011 −0.0007 −0.0200 | 0.79 | 3.946 | 11 |
| 250 | Cl 33 | −0.0200 0.0000 0.0000 | 0.74 | 3.657 | 11 |
| 251 | Cl 33 | −0.0096 −0.0175 −0.0000 | 0.88 | 4.344 | 11 |
| 252 | Cl 33 | −0.0011 −0.0007 −0.0200 | 0.50 | 3.091 | 11 |
| 253 | As 34 | −0.0200 0.0000 0.0000 | 1.31 | 5.946 | 11 |
| 254 | As 34 | −0.0096 −0.0175 −0.0000 | 0.95 | 6.439 | 11 |
| 255 | As 34 | −0.0011 −0.0007 −0.0200 | 1.27 | 5.761 | 11 |
| 256 | As 35 | −0.0200 0.0000 0.0000 | 1.17 | 5.513 | 11 |
| 257 | As 35 | −0.0096 −0.0175 −0.0000 | 1.41 | 6.775 | 11 |
| 258 | As 35 | −0.0011 −0.0007 −0.0200 | 1.32 | 7.746 | 11 |
| 259 | As 36 | −0.0200 0.0000 0.0000 | 1.48 | 6.744 | 11 |
| 260 | As 36 | −0.0096 −0.0175 −0.0000 | 1.46 | 6.751 | 11 |
| 261 | As 36 | −0.0011 −0.0007 −0.0200 | 1.58 | 8.205 | 11 |
| 262 | As 37 | −0.0200 0.0000 0.0000 | 0.80 | 5.231 | 11 |
| 263 | As 37 | −0.0096 −0.0175 −0.0000 | 1.25 | 5.721 | 11 |
| 264 | As 37 | −0.0011 −0.0007 −0.0200 | 1.59 | 8.362 | 11 |
| 265 | As 38 | −0.0200 0.0000 0.0000 | 1.05 | 5.497 | 11 |
| 266 | As 38 | −0.0096 −0.0175 −0.0000 | 0.93 | 5.026 | 11 |
| 267 | As 38 | −0.0011 −0.0007 −0.0200 | 1.55 | 8.316 | 11 |
| 268 | As 39 | −0.0200 0.0000 0.0000 | 1.51 | 7.487 | 11 |
| 269 | As 39 | −0.0096 −0.0175 −0.0000 | 1.25 | 6.630 | 11 |
| 270 | As 39 | −0.0011 −0.0007 −0.0200 | 1.38 | 7.245 | 12 |
| 271 | Ba 40 | −0.0200 0.0000 0.0000 | 1.10 | 5.554 | 11 |
| 272 | Ba 40 | −0.0096 −0.0175 −0.0000 | 0.90 | 4.552 | 11 |
| 273 | Ba 40 | −0.0011 −0.0007 −0.0200 | 0.80 | 4.065 | 11 |
| 274 | Ba 41 | −0.0200 0.0000 0.0000 | 0.69 | 3.541 | 11 |
| 275 | Ba 41 | −0.0096 −0.0175 −0.0000 | 0.52 | 3.114 | 11 |
| 276 | Ba 41 | −0.0011 −0.0007 −0.0200 | 1.13 | 5.960 | 11 |
| 277 | Ba 42 | −0.0200 0.0000 0.0000 | 0.60 | 3.645 | 11 |
| 278 | Ba 42 | −0.0096 −0.0175 −0.0000 | 0.74 | 3.658 | 11 |
| 279 | Ba 42 | −0.0011 −0.0007 −0.0200 | 1.19 | 5.841 | 11 |
| 280 | Ba 43 | −0.0200 0.0000 0.0000 | 0.84 | 4.363 | 11 |
| 281 | Ba 43 | −0.0096 −0.0175 −0.0000 | 0.82 | 4.317 | 11 |
| 282 | Ba 43 | −0.0011 −0.0007 −0.0200 | 1.02 | 4.779 | 11 |
| 283 | Ba 44 | −0.0200 0.0000 0.0000 | 1.10 | 5.346 | 11 |
| 284 | Ba 44 | −0.0096 −0.0175 −0.0000 | 1.00 | 4.987 | 11 |
| 285 | Ba 44 | −0.0011 −0.0007 −0.0200 | 0.68 | 3.522 | 11 |
| 286 | Ba 45 | −0.0200 0.0000 0.0000 | 0.81 | 4.199 | 11 |
| 287 | Ba 45 | −0.0096 −0.0175 −0.0000 | 0.90 | 4.402 | 11 |
| 288 | Ba 45 | −0.0011 −0.0007 −0.0200 | 0.93 | 4.757 | 11 |
| 289 | Ba 46 | −0.0200 0.0000 0.0000 | 1.09 | 5.463 | 11 |
| 290 | Ba 46 | −0.0096 −0.0175 −0.0000 | 1.01 | 5.067 | 11 |
| 291 | Ba 46 | −0.0011 −0.0007 −0.0200 | 0.88 | 4.462 | 11 |
| 292 | Ba 47 | −0.0200 0.0000 0.0000 | 1.12 | 5.447 | 11 |
| 293 | Ba 47 | −0.0096 −0.0175 −0.0000 | 1.03 | 4.983 | 11 |
| 294 | Ba 47 | −0.0011 −0.0007 −0.0200 | 0.69 | 3.428 | 11 |
| 295 | Ba 48 | −0.0200 0.0000 0.0000 | 1.07 | 5.418 | 11 |
| 296 | Ba 48 | −0.0096 −0.0175 −0.0000 | 1.02 | 5.116 | 11 |
| 297 | Ba 48 | −0.0011 −0.0007 −0.0200 | 0.83 | 4.173 | 11 |
| 298 | Ba 49 | −0.0200 0.0000 0.0000 | 0.95 | 4.885 | 11 |
| 299 | Ba 49 | −0.0096 −0.0175 −0.0000 | 0.91 | 4.643 | 11 |
| 300 | Ba 49 | −0.0011 −0.0007 −0.0200 | 1.04 | 5.174 | 11 |
| 301 | Ba 50 | −0.0200 0.0000 0.0000 | 0.96 | 4.927 | 11 |
| 302 | Ba 50 | −0.0096 −0.0175 −0.0000 | 0.95 | 4.842 | 11 |
| 303 | Ba 50 | −0.0011 −0.0007 −0.0200 | 1.02 | 5.077 | 11 |
| 304 | Ba 51 | −0.0200 0.0000 0.0000 | 1.01 | 4.919 | 11 |
| 305 | Ba 51 | −0.0096 −0.0175 −0.0000 | 0.86 | 4.484 | 11 |
| 306 | Ba 51 | −0.0011 −0.0007 −0.0200 | 1.19 | 6.148 | 11 |

## The run that the report quotes

```
DAV:   5    -0.702580375558E+03   -0.96747E-06   -0.34669E-03  3248   0.225E-01    0.248E-01
DAV:   6    -0.702580212695E+03    0.16286E-03   -0.12043E-03  2608   0.936E-02    0.775E-02
DAV:   7    -0.702580279561E+03   -0.66865E-04   -0.40227E-04  2848   0.538E-02    0.508E-02
DAV:   8    -0.702580273147E+03    0.64137E-05   -0.34151E-05  3176   0.216E-02    0.406E-02
DAV:   9    -0.702580262267E+03    0.10880E-04   -0.45438E-05  2512   0.181E-02    0.142E-02
DAV:  10    -0.702580264392E+03   -0.21249E-05   -0.35146E-05  2696   0.144E-02    0.136E-02
DAV:  11    -0.702580264067E+03    0.32558E-06   -0.25503E-06  1656   0.575E-03
   1 F= -.70258026E+03 E0= -.70258026E+03  d E =-.263631E-26
```

```
  FREE ENERGIE OF THE ION-ELECTRON SYSTEM (eV)
  ---------------------------------------------------
  free  energy   TOTEN  =      -702.58026407 eV

  energy  without entropy=     -702.58026407  energy(sigma->0) =     -702.58026407
 POSITION                                       TOTAL-FORCE (eV/Angst)
 -----------------------------------------------------------------------------------
      9.89525      4.40000     18.46234        -0.022928     -0.012114      0.080614
      5.94932      1.37490     18.11385         0.005432      0.004224     -0.001078
      6.87830      7.98540      0.58994        -0.002855     -0.002538      0.008578
      7.36012      0.69035      1.13849         0.008351      0.003101      0.002624
      6.37857      3.75956      1.92276         0.002580      0.001628      0.004694
      3.94442      3.46031     18.19212        -0.000458      0.003398      0.009446
     10.49957      2.06179     16.97559         0.000340     -0.004524      0.012470
      8.84229      6.59462     16.73368        -0.016590      0.000716      0.012314
     11.36690      6.58089     18.50987        -0.002438      0.029513      0.031572
     11.77419      5.65666     10.64358        -0.001380      0.000232      0.003917
      5.30243      7.17347      8.70360         0.001383      0.000378      0.001233
     10.95158      7.86626      7.71395        -0.000554     -0.001579      0.002235
      9.92483      1.84478      6.37614         0.000958      0.000281      0.001503
     11.04497      5.19527      5.33236         0.002489      0.001305      0.002861
      4.25195      3.79190      7.73364        -0.000044      0.000981      0.002245
      5.38094      7.15278     12.35870         0.000829     -0.000954      0.002405
      7.65235      3.19878     12.36709         0.002761      0.002333      0.000196
      8.41278      6.34727     10.59693        -0.000119     -0.001838      0.001956
      1.72779      2.31405     10.64352        -0.001116      0.001467      0.002331
      9.90170      1.75434     14.56536         0.000840      0.008389      0.003217
      4.22323      3.80804     13.47599        -0.003675      0.003505      0.004049
      7.40387      0.36468      3.69572        -0.001125      0.001741      0.003231
      5.06757      4.32003      3.89197        -0.001118     -0.002911      0.004303
      7.64472      5.87092      6.43001        -0.000426     -0.000707      0.002583
      6.23171      7.62653      3.11018         0.000790      0.001221      0.005041
      8.31811      3.69907      3.55858         0.000205     -0.000255      0.005451
      4.22701      1.11677      5.32317        -0.000075     -0.000458      0.001369
     10.88550      7.82178     13.51502         0.000019     -0.006110      0.001174
     11.60815      5.51658      1.67043        -0.002482      0.002379     -0.001852
      7.66049      5.93026     14.67285         0.010510     -0.001783      0.000814
      7.70552      3.16331      8.79679         0.001814      0.000720      0.003234
      5.09491      1.64987     10.63110         0.000300      0.001140      0.001969
      5.69448      4.87180     17.26631         0.003978      0.001840     -0.010290
      4.13452      1.20389     16.67505         0.007018     -0.024345     -0.001730
      7.73609      5.45295      0.49109        -0.010116      0.009259     -0.003462
      9.63364      1.95149      0.73954         0.003103     -0.011951      0.008458
     10.90201      4.81138     16.53799         0.031267      0.012679     -0.179813
      4.74826      1.63621      1.29059        -0.001495     -0.003678     -0.005651
      7.95766      0.68330     17.44780         0.003298     -0.002809     -0.011780
      9.12878      6.71711      3.48975        -0.001300     -0.001153     -0.004802
      6.72906      2.70545     15.20098        -0.003803     -0.008753      0.003699
      4.34001      6.63059     15.17920        -0.012465     -0.000137      0.011669
      2.31968      2.72190      3.47945        -0.002836     -0.002278     -0.000938
     10.19246      4.66567     13.01964         0.002228     -0.000717      0.002590
      4.63071      6.80268      5.71526        -0.001384      0.002216     -0.005162
      5.66965      4.68597     10.51321        -0.000192     -0.000477     -0.003863
      3.47959      0.70613     13.01070         0.002419      0.001568      0.001521
      7.97993      0.65891     10.56989        -0.000865     -0.000152     -0.003636
     10.20711      4.73038      8.21809        -0.001065     -0.001288     -0.004220
      3.45879      0.67145      8.25909        -0.001238     -0.000802     -0.003404
      6.78960      2.64210      5.95536         0.001232     -0.001905     -0.005885
 -----------------------------------------------------------------------------------
    total drift:                               -0.003378     -0.000089     -0.001580
```

## Frequencies at the wave vectors that the supercell holds, in THz
